# A shear to the peak of the stress for F1-1: Ta5Sb4As5Se8N18

Its self-consistent runs, the preliminary ones and those for corrections included. Energies and band edges depend on the cutoff and k-points, and different programs and functionals share no zero
| Program | Functional | Cutoff (eV) | Cell | Å³/atom | k-points | Energy (eV) | Pressure (GPa) | Largest force (eV/Å) |
| --- | --- | --- | --- | --- | --- | --- | --- | --- |
| Our DFT code | r2scan+rvv10 | 500 | Ta5Sb4As5N18Se8 | 21.792 | 28 | −150763.21437 | 0.000 | 0.0010 |
| Our DFT code | r2scan+rvv10 | 500 | Ta5Sb4As5N18Se8 | 21.786 | 58 | −150763.19142 | 0.003 | 0.0045 |
| Our DFT code | r2scan+rvv10 | 500 | Ta5Sb4As5N18Se8 | 21.786 | 44 | −150763.18148 | 0.008 | 0.0004 |
| Our DFT code | r2scan+rvv10 | 500 | Ta5Sb4As5N18Se8 | 22.004 | 44 | −150763.15669 | −0.404 | 0.0012 |
| Our DFT code | r2scan+rvv10 | 500 | Ta5Sb4As5N18Se8 | 22.004 | 44 | −150763.17836 | −0.065 | 0.0012 |
| Our DFT code | r2scan+rvv10 | 500 | Ta5Sb4As5N18Se8 | 22.004 | 44 | −150763.16391 | −0.311 | 0.0010 |
| Our DFT code | r2scan+rvv10 | 500 | Ta5Sb4As5N18Se8 | 21.786 | 44 | −150763.17916 | 0.008 | 0.0011 |
| Our DFT code | r2scan+rvv10 | 500 | Ta5Sb4As5N18Se8 | 21.786 | 44 | −150763.18094 | −0.022 | 0.0012 |
| Our DFT code | r2scan+rvv10 | 500 | Ta5Sb4As5N18Se8 | 21.801 | 44 | −150763.18204 | 0.001 | 0.0009 |
| Our DFT code | r2scan+rvv10 | 500 | Ta5Sb4As5N18Se8 | 21.844 | 44 | −150763.04576 | 0.043 | 0.0005 |
| Our DFT code | r2scan+rvv10 | 500 | Ta5Sb4As5N18Se8 | 21.896 | 44 | −150763.06110 | −0.002 | 0.0007 |
| Our DFT code | r2scan+rvv10 | 500 | Ta5Sb4As5N18Se8 | 21.934 | 44 | −150763.08353 | −0.041 | 0.0004 |
| Our DFT code | r2scan+rvv10 | 500 | Ta5Sb4As5N18Se8 | 21.963 | 44 | −150763.09185 | −0.071 | 0.0002 |
| Our DFT code | r2scan+rvv10 | 500 | Ta5Sb4As5N18Se8 | 21.821 | 44 | −150763.09385 | −0.003 | 0.0012 |
| Our DFT code | r2scan+rvv10 | 500 | Ta5Sb4As5N18Se8 | 21.807 | 44 | −150763.09367 | 0.003 | 0.0007 |
| Our DFT code | r2scan+rvv10 | 500 | Ta5Sb4As5N18Se8 | 21.815 | 44 | −150762.88263 | 0.003 | 0.0003 |
| Our DFT code | r2scan+rvv10 | 500 | Ta5Sb4As5N18Se8 | 21.842 | 44 | −150762.90860 | −0.018 | 0.0010 |
| Our DFT code | r2scan+rvv10 | 500 | Ta5Sb4As5N18Se8 | 21.778 | 44 | −150762.91735 | 0.009 | 0.0007 |
| Our DFT code | r2scan+rvv10 | 500 | Ta5Sb4As5N18Se8 | 21.834 | 44 | −150762.95460 | −0.015 | 0.0002 |
| Our DFT code | r2scan+rvv10 | 500 | Ta5Sb4As5N18Se8 | 21.877 | 44 | −150762.97349 | −0.006 | 0.0014 |
| Our DFT code | r2scan+rvv10 | 500 | Ta5Sb4As5N18Se8 | 21.810 | 44 | −150762.98644 | 0.008 | 0.0002 |
| Our DFT code | r2scan+rvv10 | 500 | Ta5Sb4As5N18Se8 | 21.821 | 44 | −150762.99628 | −0.011 | 0.0008 |
| Our DFT code | r2scan+rvv10 | 500 | Ta5Sb4As5N18Se8 | 21.799 | 44 | −150762.99784 | 0.009 | 0.0014 |
| Our DFT code | r2scan+rvv10 | 500 | Ta5Sb4As5N18Se8 | 21.826 | 44 | −150762.99824 | 0.003 | 0.0012 |
| Our DFT code | r2scan+rvv10 | 500 | Ta5Sb4As5N18Se8 | 21.846 | 44 | −150762.90017 | −0.006 | 0.0005 |
| Our DFT code | r2scan+rvv10 | 500 | Ta5Sb4As5N18Se8 | 21.869 | 44 | −150762.90090 | 0.000 | 0.0013 |
| Our DFT code | r2scan+rvv10 | 500 | Ta5Sb4As5N18Se8 | 21.877 | 44 | −150762.90109 | 0.002 | 0.0005 |
| Our DFT code | r2scan+rvv10 | 500 | Ta5Sb4As5N18Se8 | 21.882 | 44 | −150762.90107 | 0.000 | 0.0007 |
| Our DFT code | r2scan+rvv10 | 500 | Ta5Sb4As5N18Se8 | 21.938 | 44 | −150762.81041 | −0.036 | 0.0001 |
| Our DFT code | r2scan+rvv10 | 500 | Ta5Sb4As5N18Se8 | 21.992 | 44 | −150762.85523 | −0.076 | 0.0021 |
| Our DFT code | r2scan+rvv10 | 500 | Ta5Sb4As5N18Se8 | 22.037 | 44 | −150762.88009 | −0.089 | 0.0003 |
| Our DFT code | r2scan+rvv10 | 500 | Ta5Sb4As5N18Se8 | 21.920 | 44 | −150762.89867 | −0.050 | 0.0021 |
| Our DFT code | r2scan+rvv10 | 500 | Ta5Sb4As5N18Se8 | 21.837 | 44 | −150762.93029 | −0.024 | 0.0006 |
| Our DFT code | r2scan+rvv10 | 500 | Ta5Sb4As5N18Se8 | 21.784 | 44 | −150762.93540 | 0.012 | 0.0008 |
| Our DFT code | r2scan+rvv10 | 500 | Ta5Sb4As5N18Se8 | 21.809 | 44 | −150762.93518 | 0.004 | 0.0010 |
